# Excerpts of the magnetic runs: Hg3Bi5Cl28 (part 1 of 2)

These runs are our DFT code's, and start from VASP's structure. Unless another functional is named they are based on r²SCAN, with a Hubbard U where the polymorph has one.

The nominal charges in Hg3Bi5Cl28 are Hg +1, Bi +5 and Cl -1.

Starting structure, polymorph F1 (state F1-1), as r²SCAN+rVV10 relaxed it
atoms  volume (Å³ an atom)
36     27.680

The state that goes on, after relaxation of the cell and atoms in r²SCAN+D4, polymorph F1
state    atoms  volume (Å³ an atom)  space group  E (eV)         gap (eV)  moments (μB)
start 1  36     28.634               P1           -133909.74382  0.758     Cl |m| 0.00 to 0.50

The primitive cell to which the supercells and wavevectors below refer, and its spins, polymorph F1
a =   8.0426   0.0008   0.0993  (Å; length 8.043)
b =   3.6936   8.9152   0.1196  (Å; length 9.651)
c =   1.2491   3.4372  14.4210  (Å; length 14.877)
element  fractional position   moment (μB)
Cl       0.6485 0.3345 0.7797  +0.49

Collinear spin orders in r²SCAN, polymorph F1: the lowest 3 of 3, each against parallel spins in its own supercell (rows of the matrix on the primitive cell)
supercell    spins  above parallel (meV a primitive cell)  gap (eV)
100/011/002  ud     0.003                                  0.77
101/010/002  ud     0.012                                  0.77
101/011/002  ud     0.039                                  0.77

The order that is called the lowest from here on, polymorph F1
uu in 100/011/002

Heisenberg fit, E = −Σ J s·s′ over pairs of unit spins within 13.62 Å, polymorph F1: 3 orders, rms energy 0.024 meV, rms miss of an order that is left out 0.020 meV
pair   distance (Å)  pairs a cell  J (meV)         error (meV)
Cl–Cl  8.04–8.04     1             0.009           0.005
Cl–Cl  9.65–9.65     1             not determined
Cl–Cl  9.92–9.92     1             not determined

Our DFT code, HSE06, polymorph F1, the lowest order, run in supercell 100/011/002
Crystal: 72 atoms, lattice volume = 2061.626 Å³
Magnetization: 2.0000 μB (332.0000 up, 330.0000 down)
Absolute magnetization: 2.2716 μB (∫|ρ↑−ρ↓|, with the PAW one-centre terms)
E sigma→0 (E₀):  -267436.803188 eV

Our DFT code, HSE06, polymorph F1, a rival (ud in 100/011/002), run in supercell 100/011/002
Crystal: 72 atoms, lattice volume = 2061.626 Å³
Magnetization: 0.0000 μB (331.0000 up, 331.0000 down)
Absolute magnetization: 2.2711 μB (∫|ρ↑−ρ↓|, with the PAW one-centre terms)
E sigma→0 (E₀):  -267436.803169 eV

That rival above the lowest order, polymorph F1. It is the closest among the orders that fit one supercell with the lowest, kept their moments before the hybrid and differ from it in the fitted pairs' alignments. The hybrid's difference is rounded to a hundredth of a meV
functional  meV a primitive cell
r²SCAN      0.003
HSE06       0.010

No Monte Carlo for polymorph F1, as the fit doesn't determine the couplings: it has under four orders
range of the orders' energies, a spin, over k_B (K): 0.453

The lowest order after its own relaxation in r²SCAN+D4, polymorph F1. A supercell has its own k-mesh, so this energy doesn't compare with the primitive cell's
state         atoms  volume (Å³ an atom)  space group  E (eV)         gap (eV)  moments (μB)
lowest order  72     28.634               P1           -267819.49156  0.766     Cl |m| 0.00 to 0.50



Our DFT code, the lowest of the runs with spin–orbit coupling, polymorph F1. Fully relativistic potentials give this energy a zero of its own
Magnetization: |M| = 1.9975 μB,  M = (+1.8893, -0.1741, -0.6246) μB
E sigma→0 (E₀):  -267302.900694 eV

Our DFT code, high-frequency dielectric tensor by linear response in HSE06, polymorph F1, and the hybrid's share of exact exchange
  4.032    0.062   -0.028
  0.062    3.705   -0.334
 -0.028   -0.334    3.307
3 / trace = 3 / 11.044 = 0.272
Our DFT code warned that the k-mesh looks too coarse for this response.

On the structure relaxed in r2SCAN+EpsX+D4, polymorph F1 (72 atoms, P1, 28.759 Å³ an atom). The gaps are between the points of a coarse k-mesh, and so are upper limits
method and order              E (eV)         gap (eV)  net moment (μB)  moments (μB)
r2SCAN+EpsX+D4, lowest order  -267762.67677  3.393     2.0              Cl |m| 0.00 to 0.55
HSE06+D4, lowest order        -267452.21456  2.095     2.0              Cl |m| 0.00 to 0.53

The lowest order's own cell after that relaxation, and its moments over 0.3 μB, polymorph F1
a =  -8.1167   0.0012  -0.0374  (Å; length 8.117)
b =   2.5745   5.5658 -14.2102  (Å; length 15.477)
c =   0.6660 -17.9108  -0.0649  (Å; length 17.923)
element  fractional position   moment (μB)
Cl       0.3182 0.2293 0.9307  +0.55
Cl       0.8182 0.2293 0.4307  +0.55

Starting structure, polymorph F2 (state F2-1), as r²SCAN+rVV10 relaxed it
atoms  volume (Å³ an atom)
36     27.334

The state that goes on, after relaxation of the cell and atoms in r²SCAN+D4, polymorph F2
state    atoms  volume (Å³ an atom)  space group  E (eV)         gap (eV)  moments (μB)
start 1  36     28.218               P1           -133909.72764  0.948     Cl |m| 0.00 to 0.47

The primitive cell to which the supercells and wavevectors below refer, and its spins, polymorph F2
a =   8.0927  -0.0127  -0.0106  (Å; length 8.093)
b =  -3.7510   9.1138   0.0482  (Å; length 9.856)
c =  -1.9547  -3.8780  13.7661  (Å; length 14.435)
element  fractional position   moment (μB)
Cl       0.4031 0.6177 0.9421  +0.34
Cl       0.3124 0.3352 0.8376  +0.47

Collinear spin orders in r²SCAN, polymorph F2: the lowest 14 of 19, each against parallel spins in its own supercell (rows of the matrix on the primitive cell)
supercell    spins  above parallel (meV a primitive cell)  gap (eV)
110/020/001  uudd   -0.127                                 0.96
110/020/001  dduu   -0.127                                 0.96
101/011/002  uudd   -0.127                                 0.96
101/011/002  dduu   -0.127                                 0.96
101/011/002  uudd   -0.127                                 0.96
101/010/002  uudd   -0.119                                 0.96
101/010/002  dduu   -0.119                                 0.96
101/010/002  uudd   -0.119                                 0.96
200/010/001  uudd   -0.119                                 0.96
200/010/001  dduu   -0.119                                 0.95
100/011/002  uudd   -0.007                                 0.95
100/011/002  dduu   -0.007                                 0.95
100/011/002  uudd   -0.007                                 0.95
100/020/001  uudd   -0.007                                 0.95

The order that is called the lowest from here on, polymorph F2
uudd in 101/010/002
It lies 0.008 meV a primitive cell above uudd in 110/020/001, and is taken because a near-tie goes to the earlier supercell in a fixed list, and to parallel spins.

Heisenberg fit, E = −Σ J s·s′ over pairs of unit spins within 13.5 Å, polymorph F2: 18 orders, rms energy 0.092 meV, rms miss of an order that is left out 0.000 meV
pair   distance (Å)  pairs a cell  J (meV)         error (meV)
Cl–Cl  2.66–2.66     1             not determined
Cl–Cl  7.78–7.78     1             -0.003          0.010
Cl–Cl  7.99–7.99     1             not determined
Cl–Cl  8.09–8.09     2             -0.022          0.007
Cl–Cl  8.59–8.59     1             not determined
Cl–Cl  9.01–9.01     1             not determined
Cl–Cl  9.86–9.86     2             not determined
Cl–Cl  10.08–10.08   2             not determined
Cl–Cl  11.99–11.99   1             not determined
Cl–Cl  12.16–12.16   1             not determined
Cl–Cl  13.05–13.05   1             0.000           0.000
Cl–Cl  13.35–13.35   1             not determined
in F2, F3 and S34 both atoms of each Cl₂⁻ radical count as spins here, though they always end parallel. So each J is only a share of the coupling between two radicals, and an anisotropy a spin is half a radical's

Our DFT code, HSE06, polymorph F2, the lowest order, run in supercell 101/010/002
Crystal: 72 atoms, lattice volume = 2031.670 Å³
Magnetization: 0.0000 μB (331.0000 up, 331.0000 down)
Absolute magnetization: 2.3050 μB (∫|ρ↑−ρ↓|, with the PAW one-centre terms)
E sigma→0 (E₀):  -267436.572206 eV

Our DFT code, HSE06, polymorph F2, a rival (uu in 100/010/001), run in supercell 101/010/002
Crystal: 72 atoms, lattice volume = 2031.670 Å³
Magnetization: 2.0000 μB (332.0000 up, 330.0000 down)
Absolute magnetization: 2.3012 μB (∫|ρ↑−ρ↓|, with the PAW one-centre terms)
E sigma→0 (E₀):  -267436.572088 eV

That rival above the lowest order, polymorph F2. It is the closest among the orders that fit one supercell with the lowest, kept their moments before the hybrid and differ from it in the fitted pairs' alignments. The hybrid's difference is rounded to a hundredth of a meV
functional  meV a primitive cell
r²SCAN      0.119
HSE06       0.060
other orders that lie below that rival in r²SCAN and weren't run in HSE06: 14, the nearest within 0.000 meV of the lowest

No Monte Carlo for polymorph F2, as the fit doesn't determine the couplings: the orders' rms energy is under a tenth of a meV
range of the orders' energies, a spin, over k_B (K): 0.737

The lowest order after its own relaxation in r²SCAN+D4, polymorph F2. A supercell has its own k-mesh, so this energy doesn't compare with the primitive cell's
state         atoms  volume (Å³ an atom)  space group  E (eV)         gap (eV)  moments (μB)
lowest order  72     28.218               P1           -267819.48374  0.959     Cl |m| 0.00 to 0.47



Our DFT code, the lowest of the runs with spin–orbit coupling, polymorph F2. Fully relativistic potentials give this energy a zero of its own
Magnetization: |M| = 0.0000 μB,  M = (-0.0000, -0.0000, -0.0000) μB
E sigma→0 (E₀):  -267302.812317 eV

Our DFT code, high-frequency dielectric tensor by linear response in HSE06, polymorph F2, and the hybrid's share of exact exchange
  3.859   -0.103   -0.026
 -0.103    3.882    0.054
 -0.026    0.054    3.132
3 / trace = 3 / 10.873 = 0.276
Our DFT code warned that the k-mesh looks too coarse for this response.

On the structure relaxed in r2SCAN+EpsX+D4, polymorph F2 (72 atoms, P1, 28.515 Å³ an atom). The gaps are between the points of a coarse k-mesh, and so are upper limits
method and order                E (eV)         gap (eV)  net moment (μB)  moments (μB)
r2SCAN+EpsX+D4, lowest order    -267761.81451  3.694     0.0              Cl |m| 0.00 to 0.53
r2SCAN+EpsX+D4, parallel spins  -267761.81441  3.686     2.0              Cl |m| 0.00 to 0.53
HSE06+D4, lowest order          -267452.15963  2.344     0.0              Cl |m| 0.00 to 0.51

The lowest order's own cell after that relaxation, and its moments over 0.3 μB, polymorph F2
a =   3.7772  -9.1798  -0.0490  (Å; length 9.927)
b =  -2.3857  -5.2553 -13.7036  (Å; length 14.869)
c =  12.5623   9.1713  -0.0065  (Å; length 15.554)
element  fractional position   moment (μB)
Cl       0.0587 0.0600 0.7318  +0.33
Cl       0.2349 0.1613 0.7340  +0.53
Cl       0.5587 0.0600 0.2318  -0.33
Cl       0.7349 0.1613 0.2340  -0.53

Starting structure, polymorph F3 (state F3-1), as r²SCAN+rVV10 relaxed it
atoms  volume (Å³ an atom)
36     27.278

The state that goes on, after relaxation of the cell and atoms in r²SCAN+D4, polymorph F3
state    atoms  volume (Å³ an atom)  space group  E (eV)         gap (eV)  moments (μB)
start 1  36     28.162               P1           -133909.69874  1.005     Cl |m| 0.00 to 0.45

The primitive cell to which the supercells and wavevectors below refer, and its spins, polymorph F3
a =   8.1340   0.0229   0.0201  (Å; length 8.134)
b =   4.0339   8.2676  -0.1558  (Å; length 9.201)
c =   2.9060   0.6738  15.0906  (Å; length 15.383)
element  fractional position   moment (μB)
Cl       0.9587 0.1055 0.1013  +0.34
Cl       0.6794 0.3372 0.0266  +0.45

Collinear spin orders in r²SCAN, polymorph F3: the lowest 10 of 10, each against parallel spins in its own supercell (rows of the matrix on the primitive cell)
supercell    spins  above parallel (meV a primitive cell)  gap (eV)
100/010/001  dd     -0.000                                 1.02
100/010/002  uudd   -0.000                                 1.02
101/010/002  uudd   0.005                                  1.00
101/010/002  dduu   0.005                                  1.00
101/010/002  uudd   0.005                                  1.00
101/011/002  uudd   0.013                                  1.00
101/011/002  dduu   0.013                                  1.00
100/011/002  uudd   0.032                                  1.02
100/011/002  dduu   0.032                                  1.02
100/011/002  uudd   0.032                                  1.02

The order that is called the lowest from here on, polymorph F3
uu in 100/010/001
It lies 0.000 meV a primitive cell above dd in 100/010/001, and is taken because a near-tie goes to the earlier supercell in a fixed list, and to parallel spins.

Heisenberg fit, E = −Σ J s·s′ over pairs of unit spins within 13.5 Å, polymorph F3: 8 orders, rms energy 0.021 meV, rms miss of an order that is left out 0.000 meV
pair   distance (Å)  pairs a cell  J (meV)         error (meV)
Cl–Cl  2.69–2.69     1             not determined
Cl–Cl  6.94–6.95     2             0.001           0.003
Cl–Cl  8.13–8.13     2             -0.002          0.002
Cl–Cl  8.56–8.56     1             not determined
Cl–Cl  9.20–9.21     4             not determined
Cl–Cl  9.93–9.93     1             not determined
Cl–Cl  10.51–10.51   1             not determined
Cl–Cl  11.66–11.66   1             not determined
Cl–Cl  12.47–12.47   1             not determined
some of these starts ended in one order and so predict each other, which makes this miss far too small

Our DFT code, HSE06, polymorph F3, the lowest order, run in supercell 101/010/002
Crystal: 72 atoms, lattice volume = 2027.678 Å³
Magnetization: 2.0000 μB (332.0000 up, 330.0000 down)
Absolute magnetization: 2.2841 μB (∫|ρ↑−ρ↓|, with the PAW one-centre terms)
E sigma→0 (E₀):  -267436.420431 eV

Our DFT code, HSE06, polymorph F3, a rival (uudd in 101/010/002), run in supercell 101/010/002
Crystal: 72 atoms, lattice volume = 2027.678 Å³
Magnetization: 0.0000 μB (331.0000 up, 331.0000 down)
Absolute magnetization: 2.2855 μB (∫|ρ↑−ρ↓|, with the PAW one-centre terms)
E sigma→0 (E₀):  -267436.420431 eV

That rival above the lowest order, polymorph F3. It is the closest among the orders that fit one supercell with the lowest, kept their moments before the hybrid and differ from it in the fitted pairs' alignments. The hybrid's difference is rounded to a hundredth of a meV
functional  meV a primitive cell
r²SCAN      0.005
HSE06       -0.000
other orders that lie below that rival in r²SCAN and weren't run in HSE06: 2, the nearest within 0.000 meV of the lowest

No Monte Carlo for polymorph F3, as the fit doesn't determine the couplings: the orders' rms energy is under a tenth of a meV
range of the orders' energies, a spin, over k_B (K): 0.184

The lowest order after its own relaxation in r²SCAN+D4, polymorph F3
state         atoms  volume (Å³ an atom)  space group  E (eV)         gap (eV)  moments (μB)
lowest order  36     28.162               P1           -133909.69874  1.005     Cl |m| 0.00 to 0.45



Our DFT code, the lowest of the runs with spin–orbit coupling, polymorph F3. Fully relativistic potentials give this energy a zero of its own
Magnetization: |M| = 1.0006 μB,  M = (+0.6891, +0.1558, -0.7086) μB
E sigma→0 (E₀):  -133651.413335 eV

Our DFT code, high-frequency dielectric tensor by linear response in HSE06, polymorph F3, and the hybrid's share of exact exchange
  3.888   -0.085    0.234
 -0.085    3.558   -0.182
  0.234   -0.182    3.402
3 / trace = 3 / 10.848 = 0.277
Our DFT code warned that the k-mesh looks too coarse for this response.

On the structure relaxed in r2SCAN+EpsX+D4, polymorph F3 (36 atoms, P1, 28.365 Å³ an atom). The gaps are between the points of a coarse k-mesh, and so are upper limits
method and order              E (eV)         gap (eV)  net moment (μB)  moments (μB)
r2SCAN+EpsX+D4, lowest order  -133880.76158  3.624     1.0              Cl |m| 0.00 to 0.48
HSE06+D4, lowest order        -133726.00813  2.321     1.0              Cl |m| 0.00 to 0.46

The lowest order's own cell after that relaxation, and its moments over 0.3 μB, polymorph F3
a =   8.2378   0.0399   0.0065  (Å; length 8.238)
b =   4.1030   8.2935  -0.1788  (Å; length 9.255)
c =   2.9197   0.6492  14.9707  (Å; length 15.267)
element  fractional position   moment (μB)
Cl       0.9657 0.1095 0.0997  +0.37
Cl       0.6911 0.3245 0.0299  +0.48

Starting structure, polymorph S31, as r²SCAN+rVV10 relaxed it
atoms  volume (Å³ an atom)
36     27.718

The state that goes on, after relaxation of the cell and atoms in r²SCAN+D4, polymorph S31
state    atoms  volume (Å³ an atom)  space group  E (eV)         gap (eV)  moments (μB)
start 1  36     28.586               P1           -133909.68681  1.233     Cl |m| 0.00 to 0.57

The primitive cell to which the supercells and wavevectors below refer, and its spins, polymorph S31
a =   8.1086  -0.0018   0.0582  (Å; length 8.109)
b =   4.0012   9.1189  -0.0053  (Å; length 9.958)
c =   0.2346   3.5200  13.9047  (Å; length 14.345)
element  fractional position   moment (μB)
Cl       0.9325 0.8408 0.0889  +0.56

Collinear spin orders in r²SCAN, polymorph S31: the lowest 3 of 3, each against parallel spins in its own supercell (rows of the matrix on the primitive cell)
supercell    spins  above parallel (meV a primitive cell)  gap (eV)
100/011/002  ud     0.001                                  1.24
101/011/002  ud     0.111                                  1.24
101/010/002  ud     0.111                                  1.24

The order that is called the lowest from here on, polymorph S31
uu in 100/011/002

Heisenberg fit, E = −Σ J s·s′ over pairs of unit spins within 13.72 Å, polymorph S31: 3 orders, rms energy 0.090 meV, rms miss of an order that is left out 0.014 meV
pair   distance (Å)  pairs a cell  J (meV)  error (meV)
Cl–Cl  8.11–8.11     1             0.055    0.003
Cl–Cl  9.96–9.96     1             0.000    0.003
Cl–Cl  10.00–10.00   1             0.000    0.003

Our DFT code, HSE06, polymorph S31, the lowest order, run in supercell 100/011/002
Crystal: 72 atoms, lattice volume = 2058.178 Å³
Magnetization: 2.0000 μB (332.0000 up, 330.0000 down)
Absolute magnetization: 2.2418 μB (∫|ρ↑−ρ↓|, with the PAW one-centre terms)
E sigma→0 (E₀):  -267436.762188 eV

Our DFT code, HSE06, polymorph S31, a rival (ud in 100/011/002), run in supercell 100/011/002
Crystal: 72 atoms, lattice volume = 2058.178 Å³
Magnetization: 0.0000 μB (331.0000 up, 331.0000 down)
Absolute magnetization: 2.2409 μB (∫|ρ↑−ρ↓|, with the PAW one-centre terms)
E sigma→0 (E₀):  -267436.762191 eV

That rival above the lowest order, polymorph S31. It is the closest among the orders that fit one supercell with the lowest, kept their moments before the hybrid and differ from it in the fitted pairs' alignments. The hybrid's difference is rounded to a hundredth of a meV
functional  meV a primitive cell
r²SCAN      0.001
HSE06       -0.000

No Monte Carlo for polymorph S31, as the fit doesn't determine the couplings: it has under four orders
range of the orders' energies, a spin, over k_B (K): 1.29

The lowest order after its own relaxation in r²SCAN+D4, polymorph S31. A supercell has its own k-mesh, so this energy doesn't compare with the primitive cell's
state         atoms  volume (Å³ an atom)  space group  E (eV)         gap (eV)  moments (μB)
lowest order  72     28.586               P1           -267819.37656  1.234     Cl |m| 0.00 to 0.57



Our DFT code, the lowest of the runs with spin–orbit coupling, polymorph S31. Fully relativistic potentials give this energy a zero of its own
Magnetization: |M| = 1.9980 μB,  M = (-0.3368, -1.9646, +0.1367) μB
E sigma→0 (E₀):  -267302.822662 eV

Our DFT code, high-frequency dielectric tensor by linear response in HSE06, polymorph S31, and the hybrid's share of exact exchange
  4.001   -0.037   -0.025
 -0.037    3.372    0.130
 -0.025    0.130    3.361
3 / trace = 3 / 10.734 = 0.279
Our DFT code warned that the k-mesh looks too coarse for this response.

On the structure relaxed in r2SCAN+EpsX+D4, polymorph S31 (72 atoms, P1, 28.781 Å³ an atom). The gaps are between the points of a coarse k-mesh, and so are upper limits
method and order              E (eV)         gap (eV)  net moment (μB)  moments (μB)
r2SCAN+EpsX+D4, lowest order  -267761.121    3.684     2.0              Cl |m| 0.00 to 0.63
HSE06+D4, lowest order        -267452.04459  2.329     2.0              Cl |m| 0.00 to 0.60

The lowest order's own cell after that relaxation, and its moments over 0.3 μB, polymorph S31
a =  -8.2202  -0.0007  -0.0221  (Å; length 8.220)
b =   3.8808   5.5777 -13.7319  (Å; length 15.321)
c =   0.1022 -18.3425  -0.0033  (Å; length 18.343)
element  fractional position   moment (μB)
Cl       0.1036 0.9113 0.0358  +0.63
Cl       0.6036 0.9113 0.5358  +0.63

Starting structure, polymorph S34, as r²SCAN+rVV10 relaxed it
atoms  volume (Å³ an atom)
36     27.326

The state that goes on, after relaxation of the cell and atoms in r²SCAN+D4, polymorph S34
state    atoms  volume (Å³ an atom)  space group  E (eV)         gap (eV)  moments (μB)
start 1  36     28.385               P1           -133909.67315  0.871     Cl |m| 0.00 to 0.48

The primitive cell to which the supercells and wavevectors below refer, and its spins, polymorph S34
a =   8.1180  -0.0001  -0.0256  (Å; length 8.118)
b =  -3.8034   9.1537   0.0291  (Å; length 9.912)
c =  -1.7553  -4.3631  13.7490  (Å; length 14.531)
element  fractional position   moment (μB)
Cl       0.4401 0.6388 0.9547  +0.36
Cl       0.2526 0.3398 0.8679  +0.48

Collinear spin orders in r²SCAN, polymorph S34: the lowest 14 of 19, each against parallel spins in its own supercell (rows of the matrix on the primitive cell)
supercell    spins  above parallel (meV a primitive cell)  gap (eV)
100/020/001  dduu   -0.007                                 0.91
100/020/001  uudd   -0.007                                 0.91
100/011/002  dduu   -0.007                                 0.91
100/011/002  uudd   -0.007                                 0.91
100/011/002  uudd   -0.006                                 0.91
110/020/001  uudd   -0.005                                 0.88
101/011/002  uudd   -0.005                                 0.88
101/011/002  uudd   -0.005                                 0.88
110/020/001  dduu   -0.005                                 0.88
101/011/002  dduu   -0.005                                 0.88
100/010/001  dd     0.000                                  0.90
100/010/002  dduu   0.000                                  0.90
100/010/002  uudd   0.000                                  0.90
100/010/002  uudd   0.000                                  0.90

The order that is called the lowest from here on, polymorph S34
uu in 100/010/001
It lies 0.007 meV a primitive cell above dduu in 100/020/001, and is taken because a near-tie goes to the earlier supercell in a fixed list, and to parallel spins.

Heisenberg fit, E = −Σ J s·s′ over pairs of unit spins within 13.5 Å, polymorph S34: 18 orders, rms energy 0.005 meV, rms miss of an order that is left out 0.000 meV
pair   distance (Å)  pairs a cell  J (meV)         error (meV)
Cl–Cl  2.65–2.65     1             not determined
Cl–Cl  7.99–7.99     1             -0.003          0.001
Cl–Cl  8.02–8.02     1             0.001           0.001
Cl–Cl  8.12–8.12     2             0.001           0.001
Cl–Cl  8.32–8.32     1             not determined
Cl–Cl  8.76–8.76     1             not determined
Cl–Cl  9.91–9.91     2             not determined
Cl–Cl  10.12–10.12   2             not determined
Cl–Cl  12.12–12.12   1             not determined
Cl–Cl  12.44–12.44   1             not determined
Cl–Cl  13.00–13.00   1             0.000           0.000

Our DFT code, HSE06, polymorph S34, the lowest order, run in supercell 100/010/002
Crystal: 72 atoms, lattice volume = 2043.753 Å³
Magnetization: 2.0000 μB (332.0000 up, 330.0000 down)
Absolute magnetization: 2.2729 μB (∫|ρ↑−ρ↓|, with the PAW one-centre terms)
E sigma→0 (E₀):  -267436.573443 eV

Our DFT code, HSE06, polymorph S34, a rival (dduu in 100/010/002), run in supercell 100/010/002
Crystal: 72 atoms, lattice volume = 2043.753 Å³
Magnetization: 0.0000 μB (331.0000 up, 331.0000 down)
Absolute magnetization: 2.2728 μB (∫|ρ↑−ρ↓|, with the PAW one-centre terms)
E sigma→0 (E₀):  -267436.573443 eV

That rival above the lowest order, polymorph S34. It is the closest among the orders that fit one supercell with the lowest, kept their moments before the hybrid and differ from it in the fitted pairs' alignments. The hybrid's difference is rounded to a hundredth of a meV
functional  meV a primitive cell
r²SCAN      0.000
HSE06       0.000
other orders that lie below that rival in r²SCAN and weren't run in HSE06: 11, the nearest within 0.000 meV of the lowest

No Monte Carlo for polymorph S34, as the fit doesn't determine the couplings: the orders' rms energy is under a tenth of a meV
range of the orders' energies, a spin, over k_B (K): 0.0645

The lowest order after its own relaxation in r²SCAN+D4, polymorph S34
state         atoms  volume (Å³ an atom)  space group  E (eV)         gap (eV)  moments (μB)
lowest order  36     28.385               P1           -133909.67315  0.871     Cl |m| 0.00 to 0.48



Our DFT code, the lowest of the runs with spin–orbit coupling, polymorph S34. Fully relativistic potentials give this energy a zero of its own
Magnetization: |M| = 0.9999 μB,  M = (+0.9947, -0.0271, -0.0981) μB
E sigma→0 (E₀):  -133651.381304 eV

Our DFT code, high-frequency dielectric tensor by linear response in HSE06, polymorph S34, and the hybrid's share of exact exchange
  3.925   -0.214    0.031
 -0.214    3.721   -0.001
  0.031   -0.001    3.054
3 / trace = 3 / 10.700 = 0.28
Our DFT code warned that the k-mesh looks too coarse for this response.

On the structure relaxed in r2SCAN+EpsX+D4, polymorph S34 (36 atoms, P1, 28.529 Å³ an atom). The gaps are between the points of a coarse k-mesh, and so are upper limits
method and order              E (eV)         gap (eV)  net moment (μB)  moments (μB)
r2SCAN+EpsX+D4, lowest order  -133880.44504  3.516     1.0              Cl |m| 0.00 to 0.51
HSE06+D4, lowest order        -133726.01411  2.14      1.0              Cl |m| 0.00 to 0.49

The lowest order's own cell after that relaxation, and its moments over 0.3 μB, polymorph S34
a =   8.2090  -0.0151  -0.0054  (Å; length 8.209)
b =  -3.8629   9.2050   0.0185  (Å; length 9.983)
c =  -1.7331  -4.3823  13.5958  (Å; length 14.389)
element  fractional position   moment (μB)
Cl       0.4341 0.6435 0.9535  +0.35
Cl       0.2657 0.3524 0.8672  +0.51

Starting structure, polymorph S489, as r²SCAN+rVV10 relaxed it
atoms  volume (Å³ an atom)
36     28.294

The state that goes on, after relaxation of the cell and atoms in r²SCAN+D4, polymorph S489
state    atoms  volume (Å³ an atom)  space group  E (eV)         gap (eV)  moments (μB)
start 1  36     29.234               P1           -133909.50145  0.84      Cl |m| 0.00 to 0.45

The primitive cell to which the supercells and wavevectors below refer, and its spins, polymorph S489
a = -10.3072  -0.1150   0.1341  (Å; length 10.309)
b =  -4.3673  -0.8653  -9.7487  (Å; length 10.717)
c =  -2.7803 -10.4581  -0.1324  (Å; length 10.822)
element  fractional position   moment (μB)
Cl       0.2412 0.4804 0.6840  +0.35
Cl       0.5051 0.4403 0.7036  +0.45

Collinear spin orders in r²SCAN, polymorph S489: the lowest 14 of 20, each against parallel spins in its own supercell (rows of the matrix on the primitive cell)
supercell    spins  above parallel (meV a primitive cell)  gap (eV)
100/011/002  uudd   -0.003                                 0.85
100/011/002  dduu   -0.003                                 0.85
100/011/002  uudd   -0.003                                 0.85
100/020/001  uudd   -0.001                                 0.84
100/020/001  dduu   -0.001                                 0.84
100/020/001  uudd   -0.001                                 0.84
100/010/001  dd     0.000                                  0.84
100/010/002  uudd   0.003                                  0.85
100/010/002  dduu   0.003                                  0.85
100/010/002  uudd   0.003                                  0.85
200/010/001  uudd   0.026                                  0.85
200/010/001  dduu   0.026                                  0.85
200/010/001  uudd   0.026                                  0.85
110/020/001  uudd   0.029                                  0.84
